# Ion migration and ionic conductivity: SrCoCu3O4, polymorph S134

The nominal charges in SrCoCu3O4 are Sr +2, Co +3, Cu +1 and O -2.

Barrier for a Cu vacancy to cross polymorph S134 over Cu's own sites only, by nudged elastic bands in the learned potential,
  which was given the vacancy's nominal charge (144 sites; 14 of 16 bands converged); each is a saddle above the lowest vacancy, and ± is the change in the limiting hop's own barrier in a larger box,
  though a way in more directions may need an earlier row's hop too, and share its error; indices refer to the smallest cell (a, b, c = 6.27, 6.39, 13.15 Å; α, β, γ = 91°, 90°, 90°), whose axes needn't be the conventional cell's
crosses                    barrier (eV)
along [1 0 0]              0.80 ± 0.03
within the (0 1 0) planes  1.08 ± 0.03
in a further direction     not known: the bands that would join the sites did not converge

Barrier for an O vacancy to cross polymorph S134 over O's own sites only, by nudged elastic bands in the learned potential,
  which was given the vacancy's nominal charge (144 sites; 26 of 34 bands converged); each is a saddle above the lowest vacancy, and ± is the change in the limiting hop's own barrier in a larger box,
  though a way in more directions may need an earlier row's hop too, and share its error; indices refer to the smallest cell (a, b, c = 6.27, 6.39, 13.15 Å; α, β, γ = 91°, 90°, 90°), whose axes needn't be the conventional cell's
crosses                    barrier (eV)
along [1 0 0]              1.13 ± 0.19 (the vacancy relaxed differently in the larger box)
within the (0 1 2) planes  1.18 ± 0.37 (the vacancy relaxed differently in the larger box)
in all three directions    1.39 ± 0.32 (the vacancy relaxed differently in the larger box)

Molecular dynamics with 1 of 72 Cu ions taken out, 120 ps each; a hop is a move of over 1.8 Å in 2 ps, even if later undone, while the ions' counts compare the run's end with its start; D and σ are means over three directions, and include any bounded motion too slow to level off in the run; ± is from resampling the ions, or for σ together from blocks; nominal charges, no dopants to trap vacancies, and an upper limit where under two ions went 6 Å
T (K)  hops  ions beyond 2 Å  beyond 6 Å  D (cm²/s)                  σ, ions independent (S/cm)  σ, all together over 5 ps (S/cm)
850    3     2                0           not resolved
930    1     1                0           not resolved
1010   2     1                0           not resolved
1090   16    10               0           not resolved
1180   12    10               0           at most 1.10e-7 ± 3.34e-8  at most 3.84e-3 ± 1.17e-3   at most 3.91e-2 ± 1.34e-2

Elements whose vacancies were not tried
Co, Sr

Not in the ±: the barriers to crossing for Cu and O may be far too high, and the easiest direction and ion may be others, since the search tried few hops beyond the shortest and left out the bands that did not converge, and a missing hop can open an easier way.

Wall time and hardware
Nudged elastic bands of Cu and O in the learned potential, 71 to 647 atoms, 307987 configurations: 623 s on one NVIDIA H100 shared with up to 1 other run
